# Inelastic neutron scattering: Ba3Ta4Ga13, polymorph S2

Ba3Ta4Ga13 is treated as an alloy, with no charges.

Inelastic neutron scattering of polymorph S2: peaks of a powder's coherent one-phonon spectrum at 20 K, from the learned potential's phonons, averaged over Q from 2 to 10 1/Å
A peak is a bin, 0.39 meV wide, that stands over three combined standard errors above the dip between it and any higher one. The search starts after the first bin that lies wholly above 0.1 THz, and at most the ten highest are listed.
| Energy (meV) | THz | S (fm² per meV and atom) | Standard error of S over ten batches of directions |
| --- | --- | --- | --- |
| 6.1 | 1.47 | 0.2483 | ±0.0037 |
| 8.4 | 2.04 | 0.2417 | ±0.0023 |
| 9.2 | 2.23 | 0.2206 | ±0.0034 |
| 12.0 | 2.89 | 0.2729 | ±0.0035 |
| 13.1 | 3.17 | 0.1707 | ±0.0039 |
| 14.3 | 3.46 | 0.2204 | ±0.0029 |
| 15.5 | 3.74 | 0.1917 | ±0.0024 |
| 18.2 | 4.41 | 0.1408 | ±0.0019 |
| 20.2 | 4.88 | 0.1499 | ±0.0021 |
| 22.9 | 5.54 | 0.1053 | ±0.0026 |

Limits and warnings
The bars cover the sampling alone. Incoherent scattering, absorption, scattering by several phonons and the modes' widths are left out, as is which Q and E an instrument can reach.

Wall time and hardware
The phonons, the pair distributions and the neutron spectra together, in the learned potential, for S2 (40 atoms in the cell): 57 s on one H100 and 20 CPU cores, both shared with up to five other calculations.
